# The study of a defect for F1-1: K2Ca2Ge3F18

Its self-consistent runs, the preliminary ones and those for corrections included. Energies and band edges depend on the cutoff and k-points, and different programs and functionals share no zero. A gap that is reported also takes in k-points off these meshes
| Program | Functional | Cutoff (eV) | Cell | Å³/atom | k-points | Energy (eV) | Band edges on its mesh (eV) | Pressure (GPa) | Largest force (eV/Å) |
| --- | --- | --- | --- | --- | --- | --- | --- | --- | --- |
| Our DFT code | r2scan+rvv10 | 500 | K4Ca4Ge6F36 | 13.866 | 8 | −68455.16041 | 0.8112 7.8924 | −0.384 | 0.1218 |
| Our DFT code | r2scan+rvv10 | 500 | K4Ca4Ge6F36 | 13.857 | 8 | −68455.16647 | 0.8202 7.9469 | 0.000 | 0.0038 |
| Our DFT code | r2scan+rvv10 | 500 | K4Ca4Ge6F36 | 13.857 | 22 | −68455.16651 | 0.8202 7.9469 | 0.000 | 0.0038 |
| Our DFT code | r2scan (the frozen core as stored) | 500 | K4Ca4Ge6F36 | 13.857 | 8 | −68480.67258 | 0.8226 8.0109 | 0.877 | 0.0236 |
| Our DFT code | r2scan (the frozen core as stored) | 500 | K4Ca4Ge6F36 | 13.857 | 22 | −68480.67262 | 0.8226 8.0109 | 0.877 | 0.0236 |
| Our DFT code | r2scan (the frozen core as stored) | 500 | K4Ca4Ge6F36 | 13.857 | 22 | −68480.67262 | 0.8226 8.0109 |  |  |
| Our DFT code | hse06 (the frozen core as stored) | 500 | K4Ca4Ge6F36 | 13.857 | 4 | −68343.05395 | −0.3134 8.3687 |  |  |
| Our DFT code | r2scan (the frozen core as stored) | 500 | K4Ca4Ge6F36 | 13.857 | 14 | −68480.67265 | 0.8226 8.0109 | 0.877 | 0.0236 |
| VASP | r2scan | 420 | K4Ca4Ge6F36 | 13.857 | 14 | −405.82043 |  | −2.489 | 0.3869 |
| VASP | r2scan+rvv10 | 420 | K4Ca4Ge6F36 | 13.857 | 14 | −394.16415 |  | −3.330 | 0.4147 |
| Our DFT code | r2scan | 500 | K4Ca4Ge6F36 | 13.857 | 8 | −68480.63657 | 0.8250 8.0148 | 0.916 | 0.0177 |
| Our DFT code | r2scan | 500 | K4Ca4Ge6F36 | 13.857 | 22 | −68480.63661 | 0.8250 8.0148 | 0.916 | 0.0177 |
| Our DFT code | r2scan | 500 | K4Ca4Ge6F36 | 13.857 | 8 | −68480.63657 | 0.8250 8.0148 |  |  |
| VASP | r2scan+rvv10 | 420 | Ca1 | 43.109 | 56 | −6.74479 |  | −0.135 | 0.0000 |
| VASP | r2scan+rvv10 | 420 | Ge2 | 22.843 | 47 | −27.57068 |  | −0.285 | 0.0000 |
| VASP | r2scan+rvv10 | 420 | K1 | 76.265 | 35 | −5.71510 |  | −0.081 | 0.0000 |
| Our DFT code | r2scan+rvv10 (spin) | 500 | Ca1F6Ge1 | 13.878 | 18 | −10988.06980 | 0.1630 7.5774 | −0.772 | 0.0425 |
| Our DFT code | r2scan+rvv10 | 500 | Ca1F6Ge1 | 13.717 | 14 | −10988.07456 | 0.2713 7.7224 | −0.084 | 0.0281 |
| Our DFT code | r2scan+rvv10 | 500 | Ca1F6Ge1 | 13.717 | 60 | −10988.07453 | 0.2677 7.7224 | −0.083 | 0.0281 |
| Our DFT code | r2scan+rvv10 (spin) | 500 | K2Ge1F6 | 13.944 | 14 | −12251.34075 | 1.2902 8.5232 | −1.017 | 0.0097 |
| Our DFT code | r2scan+rvv10 | 500 | K2Ge1F6 | 13.460 | 12 | −12251.35185 | 1.6110 8.9416 | 0.161 | 0.0306 |
| Our DFT code | r2scan+rvv10 | 500 | K2Ge1F6 | 13.460 | 51 | −12251.35191 | 1.6195 8.9416 | 0.161 | 0.0306 |
| Our DFT code | r2scan+rvv10 (spin) | 500 | Ca1F2 | 13.533 | 16 | −3446.72470 | 2.7686 10.6132 | −1.870 | 0.0000 |
| Our DFT code | r2scan+rvv10 | 500 | Ca1F2 | 13.255 | 10 | −3446.72978 | 2.9062 10.9388 | −0.036 | 0.0000 |
| Our DFT code | r2scan+rvv10 | 500 | Ca1F2 | 13.255 | 45 | −3446.72976 | 2.9702 10.9388 | −0.035 | 0.0000 |

Its other runs
| Program | Run | Functional | Cutoff or basis | Atoms | k-mesh | Charge | Energy (eV) | Levels round the gap (eV) |
| --- | --- | --- | --- | --- | --- | --- | --- | --- |
| VASP | supercell | pbesol | 300 eV | 100 | one point |  | −517.91436 | −2.602 −2.595 3.542 3.573 |
| VASP | supercell | pbesol | 300 eV | 99 | one point | +1 | −512.85121 | −2.481 −2.436 2.373 3.576 |
| VASP | supercell | pbesol | 300 eV | 99 | one point | +1 | −512.70455 | −2.461 −2.417 2.436 3.563 |
| VASP | supercell | pbesol | 300 eV | 99 | one point | +1 | −512.57923 | −2.551 −2.539 2.151 3.586 |
| VASP | supercell | pbesol | 300 eV | 99 | one point | -1 | −510.31041 | −1.633 0.518 3.388 3.610 |
| VASP | supercell | pbesol | 300 eV | 99 | one point |  | −511.36641 | −2.563 0.743 3.497 3.602; −2.586 −2.494 1.777 3.499 |
| VASP | supercell | pbesol | 300 eV | 99 | one point |  | −511.37599 | −2.550 0.697 3.503 3.615; −2.569 −2.508 1.721 3.504 |
| VASP | supercell | pbesol | 300 eV | 99 | one point |  | −511.36929 | −2.571 0.726 3.506 3.609; −2.590 −2.503 1.757 3.507 |
| VASP | supercell | r2scan+rvv10 | 420 eV | 100 | one point |  | −788.48565 | −3.426 −3.422 3.916 3.933 |
| VASP | supercell | r2scan+rvv10 | 420 eV | 99 | one point | +1 | −781.73049 | −3.279 −3.239 2.624 3.975 |
| VASP | supercell | r2scan+rvv10 | 420 eV | 99 | one point | -1 | −779.62891 | −2.278 0.074 3.741 4.010 |
| VASP | supercell | r2scan+rvv10 | 420 eV | 99 | one point |  | −780.56057 | −3.390 0.094 3.891 4.001; −3.406 −3.350 1.892 3.895 |
| VASP | supercell | pbesol | 300 eV | 100 | one point |  | −517.91234 | −2.604 −2.588 3.545 3.563 |
| VASP | supercell | r2scan+rvv10 | 420 eV | 99 | one point | +1 | −779.43479 | −2.881 −2.828 −2.147 3.699 |
